# Self-consistent phonons for S1: MnAg2B12O21

Its self-consistent runs, the preliminary ones and those for corrections included. Energies and band edges depend on the cutoff and k-points, and different programs and functionals share no zero. A gap that is reported also takes in k-points off these meshes
| Program | Functional | Cutoff (eV) | Cell | Å³/atom | k-points | Energy (eV) | Band edges on its mesh (eV) | Pressure (GPa) | Largest force (eV/Å) |
| --- | --- | --- | --- | --- | --- | --- | --- | --- | --- |
| Our DFT code | r2scan+rvv10 (spin) | 500 | Ag2Mn1B12O21 | 10.024 | 11 | −32945.88256 | 5.1412 6.0162 | 0.127 | 0.0913 |
| Our DFT code | r2scan+rvv10 (spin) | 500 | Ag2Mn1B12O21 | 10.034 | 13 | −32945.88409 | 5.1227 6.0142 | −0.008 | 0.0068 |
| Our DFT code | r2scan+rvv10 (spin) | 500 | Ag2Mn1B12O21 | 10.034 | 26 | −32945.88408 | 5.1128 6.0142 | −0.008 | 0.0069 |
| Our DFT code | r2scan+rvv10 (spin) | 500 | Ag2Mn1B12O21 | 10.034 | 36 | −32945.88403 | 5.1184 6.0194 | −0.008 | 0.0069 |
| Our DFT code | r2scan+rvv10 (spin) | 500 | Ag4Mn2B24O42 | 10.201 | 18 | −65883.56251 |  | 0.302 | 9.2412 |
| Our DFT code | r2scan+rvv10 (spin) | 500 | Ag4Mn2B24O42 | 10.201 | 18 | −65884.34849 |  | −0.665 | 5.7230 |
| Our DFT code | r2scan+rvv10 (spin) | 500 | Ag4Mn2B24O42 | 10.201 | 18 | −65884.68476 |  | −0.263 | 9.9076 |
| Our DFT code | r2scan+rvv10 (spin) | 500 | Ag4Mn2B24O42 | 10.201 | 18 | −65883.36470 |  | 0.463 | 6.2721 |
| Our DFT code | r2scan+rvv10 (spin) | 500 | Ag4Mn2B24O42 | 10.201 | 18 | −65883.94996 |  | −2.496 | 4.6362 |
| Our DFT code | r2scan+rvv10 (spin) | 500 | Ag4Mn2B24O42 | 10.201 | 18 | −65884.81131 |  | 1.366 | 6.7149 |
| Our DFT code | r2scan+rvv10 (spin) | 500 | Ag4Mn2B24O42 | 10.201 | 18 | −65885.45022 |  | −1.005 | 4.7896 |
| Our DFT code | r2scan+rvv10 (spin) | 500 | Ag4Mn2B24O42 | 10.201 | 18 | −65883.33221 |  | 0.121 | 7.2803 |
| Our DFT code | r2scan+rvv10 (spin) | 500 | Ag4Mn2B24O42 | 10.201 | 18 | −65884.17229 |  | 0.465 | 5.8862 |
| Our DFT code | r2scan+rvv10 (spin) | 500 | Ag4Mn2B24O42 | 10.201 | 18 | −65883.64080 |  | −1.522 | 11.8709 |
| Our DFT code | r2scan+rvv10 (spin) | 500 | Ag4Mn2B24O42 | 10.201 | 18 | −65883.63617 |  | −1.135 | 5.4823 |
| Our DFT code | r2scan+rvv10 (spin) | 500 | Ag4Mn2B24O42 | 10.201 | 18 | −65883.45941 |  | −2.289 | 7.8104 |
| Our DFT code | r2scan+rvv10 (spin) | 500 | Ag4Mn2B24O42 | 10.201 | 18 | −65883.02264 |  | 3.006 | 7.2259 |
| Our DFT code | r2scan+rvv10 (spin) | 500 | Ag4Mn2B24O42 | 10.201 | 18 | −65883.39786 |  | −0.321 | 7.9775 |
